# Phonons of Tl3RhF6 in DFT: Tl2GaRhF6

Calculated with VASP (r²SCAN+rVV10) and phonopy.

## The displacements

| Run | Atom | Displacement (Å) | Energy above the undisplaced cell (meV) | Restoring force over displacement (eV/Å²) | Electronic steps |
| --- | --- | --- | --- | --- | --- |
| 1 | F 1 | −0.0200 0.0000 0.0000 | 3.39 | 6.290 | 10 |
| 2 | F 1 | −0.0032 −0.0165 −0.0108 | 3.57 | 8.228 | 10 |
| 3 | F 1 | 0.0032 −0.0165 0.0108 | 2.92 | 5.162 | 10 |
| 4 | F 13 | −0.0032 −0.0165 −0.0108 | 3.08 | 5.465 | 9 |
| 5 | F 13 | −0.0200 0.0000 0.0000 | 0.84 | 6.054 | 10 |
| 6 | Rh 37 | −0.0032 −0.0165 −0.0108 | 9.38 | 36.743 | 38 |
| 7 | Rh 37 | −0.0200 0.0000 0.0000 | 7.15 | 36.950 | 10 |
| 8 | Tl 43 | −0.0032 −0.0165 −0.0108 | 2.49 | 2.180 | 10 |
| 9 | Tl 43 | −0.0200 0.0000 0.0000 | 1.92 | 2.016 | 10 |
| 10 | Tl 49 | −0.0032 −0.0165 −0.0108 | 2.53 | 2.457 | 9 |
| 11 | Tl 49 | −0.0200 0.0000 0.0000 | 2.06 | 2.575 | 10 |
| 12 | F 1 | 0.0200 0.0000 −0.0000 | 3.16 | 6.139 | 10 |
| 13 | F 1 | 0.0032 0.0165 0.0108 | 3.85 | 8.624 | 10 |
| 14 | F 1 | −0.0032 0.0165 −0.0108 | 3.20 | 5.107 | 10 |
| 15 | F 13 | 0.0032 0.0165 0.0108 | 3.21 | 5.600 | 10 |
| 16 | F 13 | 0.0200 0.0000 −0.0000 | 1.14 | 6.313 | 10 |
| 17 | Tl 43 | 0.0032 0.0165 0.0108 | 2.48 | 2.290 | 10 |
| 18 | Tl 43 | 0.0200 0.0000 −0.0000 | 1.94 | 1.897 | 10 |
| 19 | Rh 37 | 0.0032 0.0165 0.0108 | 9.39 | 36.740 | 10 |
| 20 | Rh 37 | 0.0200 0.0000 −0.0000 | 7.15 | 36.939 | 8 |
| 21 | Tl 49 | 0.0032 0.0165 0.0108 | 2.53 | 2.452 | 9 |
| 22 | Tl 49 | 0.0200 0.0000 −0.0000 | 2.05 | 2.582 | 10 |

## The run that the report quotes

```
DAV:   4    -0.130217236911E+04    0.13444E-02   -0.44496E-02  7712   0.964E-01    0.120E+00
DAV:   5    -0.130217255221E+04   -0.18310E-03   -0.51577E-03  6872   0.379E-01    0.402E-01
DAV:   6    -0.130217258441E+04   -0.32206E-04   -0.69758E-04  7416   0.138E-01    0.117E-01
DAV:   7    -0.130217260323E+04   -0.18817E-04   -0.72619E-05  7416   0.552E-02    0.327E-02
DAV:   8    -0.130217261317E+04   -0.99393E-05   -0.83164E-06  4232   0.202E-02    0.947E-03
DAV:   9    -0.130217261739E+04   -0.42195E-05   -0.35918E-06  2992   0.106E-02    0.275E-03
DAV:  10    -0.130217261878E+04   -0.13968E-05   -0.14203E-06  2664   0.850E-03
   1 F= -.13021726E+04 E0= -.13021726E+04  d E =-.194678E-24
```

```
  FREE ENERGIE OF THE ION-ELECTRON SYSTEM (eV)
  ---------------------------------------------------
  free  energy   TOTEN  =     -1302.17261878 eV

  energy  without entropy=    -1302.17261878  energy(sigma->0) =    -1302.17261878
 POSITION                                       TOTAL-FORCE (eV/Angst)
 -----------------------------------------------------------------------------------
     -0.55713    -10.27876      2.10555        -0.109260      0.061436      0.040842
     -2.28795     -7.31974     -3.67097         0.004591     -0.007099      0.001546
     -0.55713     -4.36072      2.10555         0.004192     -0.003888     -0.000025
     -5.73977     -7.31974      2.10747         0.009707     -0.009801      0.000231
     -5.73977    -13.23778      2.10747         0.009116     -0.009285     -0.003180
     -7.47059    -10.27876     -3.66905         0.005541     -0.009008     -0.001328
     -0.55713     -7.47536      2.10555        -0.109260     -0.061436      0.040842
     -0.55713    -13.39340      2.10555         0.004192      0.003888     -0.000025
     -2.28795    -10.43438     -3.67097         0.004591      0.007099      0.001546
     -5.73977     -4.51634      2.10747         0.009116      0.009285     -0.003180
     -5.73977    -10.43438      2.10747         0.009707      0.009801      0.000231
     -7.47059     -7.47536     -3.66905         0.005541      0.009008     -0.001328
     -2.83016     -8.87706      1.24221        -0.119098      0.000000     -0.091436
     -2.83016    -14.79510      1.24221        -0.009067      0.001885     -0.001843
     -2.83016     -2.95902      1.24221        -0.009067     -0.001885     -0.001843
     -8.01280     -5.91804      1.24414        -0.004100      0.001526     -0.001500
     -8.01280    -11.83608      1.24414        -0.004100     -0.001526     -0.001500
     -9.74361     -8.87706     -4.53239        -0.004191      0.000000     -0.004282
     -0.62166     -8.87706      4.53623        -0.102128     -0.000000     -0.075607
     -2.35248     -5.91804     -1.24029         0.004003     -0.002332      0.003265
     -2.35248    -11.83608     -1.24029         0.004003      0.002332      0.003265
     -7.53512    -14.79510     -1.23837         0.008989     -0.001743      0.003681
     -7.53512     -2.95902     -1.23837         0.008989      0.001743      0.003681
     -7.53512     -8.87706     -1.23837         0.008470     -0.000000      0.001978
     -2.89469    -10.27876      3.67289        -0.125762     -0.084466      0.046188
     -4.62551     -7.31974     -2.10363        -0.005420     -0.007531      0.001984
     -4.62551    -13.23778     -2.10363        -0.007455     -0.009794     -0.000324
     -8.07733     -7.31974      3.67481        -0.000348     -0.004605      0.000820
     -9.80815     -4.36072     -2.10171        -0.002500     -0.004610     -0.003574
     -9.80815    -10.27876     -2.10171        -0.005790     -0.005150     -0.000966
     -2.89469     -7.47536      3.67289        -0.125762      0.084466      0.046188
     -4.62551     -4.51634     -2.10363        -0.007455      0.009794     -0.000324
     -4.62551    -10.43438     -2.10363        -0.005420      0.007531      0.001984
     -9.80815    -13.39340     -2.10171        -0.002500      0.004610     -0.003574
     -8.07733    -10.43438      3.67481        -0.000348      0.004605      0.000820
     -9.80815     -7.47536     -2.10171        -0.005790      0.005150     -0.000966
     -1.74591     -8.87706      2.88923         0.738993     -0.000000     -0.000006
     -3.45673     -5.91804     -2.88730         0.003661      0.000557     -0.000916
     -3.45673    -11.83608     -2.88730         0.003661     -0.000557     -0.000916
     -6.90855     -5.91804      2.89114        -0.009459      0.001156      0.000202
     -6.90855    -11.83608      2.89114        -0.009459     -0.001156      0.000202
     -8.63937     -8.87706     -2.88538        -0.001006      0.000000      0.001073
     -3.38450     -5.91804      1.55161        -0.000361      0.013890     -0.005152
     -3.38450    -11.83608      1.55161        -0.000361     -0.013890     -0.005152
     -5.11532     -8.87706     -4.22491         0.001704     -0.000000     -0.001361
     -8.56714     -2.95902      1.55353        -0.002605     -0.001075      0.003041
     -8.56714     -8.87706      1.55353        -0.021867      0.000000      0.009050
     -8.56714    -14.79510      1.55353        -0.002605      0.001075      0.003041
     -5.18264    -14.79510      0.00192        -0.000745      0.004195      0.008533
     -5.18264     -2.95902      0.00192        -0.000745     -0.004195      0.008533
     -5.18264     -8.87706      0.00192        -0.009863     -0.000000     -0.007365
      0.00000    -11.83608     -0.00000        -0.000691      0.003848      0.008400
      0.00000      0.00000      0.00000        -0.009930      0.000000     -0.006968
     -0.00000     -5.91804     -0.00000        -0.000691     -0.003848      0.008400
     -1.79813     -2.95902     -1.54969         0.001785      0.013504     -0.009388
     -1.79813     -8.87706     -1.54969         0.003794      0.000000     -0.007248
     -1.79813    -14.79510     -1.54969         0.001785     -0.013504     -0.009388
     -5.24995     -8.87706      4.22875        -0.019897      0.000000      0.004029
     -6.98077     -5.91804     -1.54777        -0.000514     -0.001124     -0.001466
     -6.98077    -11.83608     -1.54777        -0.000514      0.001124     -0.001466
 -----------------------------------------------------------------------------------
    total drift:                                0.002230      0.000058     -0.000702
```

## Frequencies at the wave vectors that the supercell holds, in THz

(0.000, 0.500, 0.000): 0.50 0.55 1.12 1.17 1.25 1.26 1.47 1.54 1.86 2.28 2.45 2.70 2.80 3.12 3.17 4.82 5.34 5.98 6.44 6.78 6.78 7.35 7.38 8.02 14.19 14.21 14.75 15.00 15.31 15.76

(−0.333, −0.333, −0.333): 0.63 0.65 0.82 0.97 1.29 1.52 1.53 1.74 2.08 2.12 2.54 2.61 2.80 2.91 3.09 5.43 5.64 6.08 6.17 6.41 6.68 7.30 7.60 7.90 14.27 14.47 14.55 14.85 15.29 15.39

(0.333, −0.167, 0.333): 0.68 0.72 0.93 1.05 1.22 1.35 1.67 1.69 2.27 2.38 2.48 2.55 2.69 2.72 3.07 5.09 5.90 5.93 6.26 6.45 6.50 7.32 7.47 7.85 14.34 14.36 14.65 14.73 15.33 15.49

Further known sources of error: the electrons' incomplete convergence; the phonons' missing dipole–dipole term.
